# Excerpts of the DFT runs: KRbTa3AuO9

Calculated with VASP (r²SCAN+rVV10).

The nominal charges in KRbTa3AuO9 are K +1, Rb +1, Ta +5, Au +1 and O -2.

VASP, the last line of OSZICAR for every state that had DFT:
polymorph F1, state F1-1, 60 atoms: 1 F= -.12692933E+04 E0= -.12692933E+04  d E =-.410869E-70
    E0 / atoms = -1269.29330 / 60 = -21.15489 eV
polymorph F1, state F1-8, 60 atoms: 1 F= -.12692238E+04 E0= -.12692238E+04  d E =-.557485E-42
    E0 / atoms = -1269.22380 / 60 = -21.15373 eV
polymorph F1, state F1-32, 60 atoms: 1 F= -.12691282E+04 E0= -.12691282E+04  d E =-.219325E-57
    E0 / atoms = -1269.12820 / 60 = -21.15214 eV
polymorph S25, state S25, 60 atoms: 1 F= -.12691193E+04 E0= -.12691193E+04  d E =-.311706E-72
    E0 / atoms = -1269.11930 / 60 = -21.15199 eV
polymorph S45, state S45, 60 atoms: 1 F= -.12690386E+04 E0= -.12690386E+04  d E =-.267481E-72
    E0 / atoms = -1269.03860 / 60 = -21.15064 eV
polymorph S91, state S91, 60 atoms: 1 F= -.12689398E+04 E0= -.12689398E+04  d E =-.232172E-79
    E0 / atoms = -1268.93980 / 60 = -21.14900 eV
polymorph S195, state S195, 60 atoms: 1 F= -.12687322E+04 E0= -.12687322E+04  d E =-.468137E-26
    E0 / atoms = -1268.73220 / 60 = -21.14554 eV
polymorph F1, state F1-541, 60 atoms: 1 F= -.12686664E+04 E0= -.12686664E+04  d E =-.433153E-16
    E0 / atoms = -1268.66640 / 60 = -21.14444 eV
polymorph S281, state S281, 60 atoms: 1 F= -.12685717E+04 E0= -.12685717E+04  d E =-.411236E-51
    E0 / atoms = -1268.57170 / 60 = -21.14286 eV
polymorph S847, state S847, 30 atoms: 1 F= -.63416888E+03 E0= -.63416888E+03  d E =-.251909E-74
    E0 / atoms = -634.16888 / 30 = -21.13896 eV
polymorph S1445, state S1445, 60 atoms: 1 F= -.12675331E+04 E0= -.12675331E+04  d E =-.123563E-19
    E0 / atoms = -1267.53310 / 60 = -21.12555 eV
polymorph F1, state F1-SQS, 60 atoms: 1 F= -.12670330E+04 E0= -.12670330E+04  d E =-.126201E-21
    E0 / atoms = -1267.03300 / 60 = -21.11722 eV

VASP's OSZICAR for state F1-1:
       N       E                     dE             d eps       ncg     rms          rms(c)
DAV:   1    -0.126935492647E+04   -0.12694E+04   -0.20483E+01  9176   0.182E+01    0.128E+02
DAV:   2    -0.126929670755E+04    0.58219E-01   -0.12267E+00 12656   0.750E+00    0.836E+01
DAV:   3    -0.126931628966E+04   -0.19582E-01   -0.55829E-01 12384   0.462E+00    0.473E+00
DAV:   4    -0.126929168527E+04    0.24604E-01   -0.14663E-01 12688   0.236E+00    0.104E+00
DAV:   5    -0.126929281243E+04   -0.11272E-02   -0.47809E-02 13104   0.922E-01    0.143E+00
DAV:   6    -0.126929333123E+04   -0.51880E-03   -0.77456E-03 13040   0.458E-01    0.120E+00
DAV:   7    -0.126929338279E+04   -0.51561E-04   -0.22429E-03 13104   0.189E-01    0.895E-01
DAV:   8    -0.126929332188E+04    0.60913E-04   -0.12020E-03 12928   0.168E-01    0.471E-01
DAV:   9    -0.126929335342E+04   -0.31539E-04   -0.42103E-04 12904   0.860E-02    0.129E-01
DAV:  10    -0.126929334112E+04    0.12294E-04   -0.29445E-04 11792   0.882E-02    0.186E-01
DAV:  11    -0.126929334051E+04    0.61695E-06   -0.37436E-05  6024   0.329E-02
   1 F= -.12692933E+04 E0= -.12692933E+04  d E =-.410869E-70

VASP's OUTCAR for state F1-1, positions and forces, with the atoms in the order O O O O O O O O O O O O O O O O O O O O O O O O O O O O O O O O O O O O K K K K Rb Rb Rb Rb Ta Ta Ta Ta Ta Ta Ta Ta Ta Ta Ta Ta Au Au Au Au:
 POSITION                                       TOTAL-FORCE (eV/Angst)
 -----------------------------------------------------------------------------------
      8.29374     -2.27952     11.19797         0.012358     -0.006422     -0.005647
      6.60320      1.40875      9.35455        -0.013858     -0.006808      0.008793
      5.88896      2.63184      6.74724         0.002112     -0.001028      0.006213
      5.91491      4.22383      8.95200         0.008379     -0.006425     -0.006646
      0.94745      6.46732      7.76445        -0.010596     -0.008008     -0.002513
      5.70292      2.48316      1.75908         0.007979      0.001494     -0.004779
      3.65408      3.97528     10.44270        -0.006215     -0.007560      0.011449
      3.84768      0.98358      5.97023         0.003465      0.007205      0.001393
      3.57843      0.87073      0.99208        -0.001487      0.015915     -0.011392
     -1.19691      6.31771      9.60093         0.001259      0.011820      0.012857
      3.15298      0.29856     10.48197        -0.013951      0.010415     -0.009870
      1.23323      3.91899      7.62165         0.004845      0.006130     -0.000786
      3.51155      2.03432      3.68937        -0.004845     -0.006130      0.000786
      1.59180      5.65476      0.82904         0.013951     -0.010415      0.009870
      1.16635      5.08258     10.31894         0.001487     -0.015915      0.011392
      5.94169     -0.36439      1.71008        -0.001259     -0.011820     -0.012857
      1.09070      1.97803      0.86832         0.006215      0.007560     -0.011449
      0.89710      4.96974      5.34079        -0.003465     -0.007205     -0.001393
      3.79733     -0.51401      3.54657         0.010596      0.008008      0.002513
     -0.95814      3.47016      9.55193        -0.007979     -0.001494      0.004779
     -1.14418      3.32147      4.56378        -0.002112      0.001028     -0.006213
     -1.17013      1.72949      2.35902        -0.008379      0.006425      0.006646
     -1.85842      4.54457      1.95646         0.013858      0.006808     -0.008793
     -3.54896      8.23284      0.11304        -0.012358      0.006422      0.005647
     -1.27555      4.54423      7.20899         0.011622     -0.007844     -0.000228
      1.77116     -0.90198      5.60942        -0.014416     -0.012549     -0.006279
      1.15777      0.21800      3.09546        -0.002715      0.004933     -0.009716
      1.23844      1.95915      5.38730         0.007668     -0.002115     -0.004455
      5.66274      3.92891      4.10388        -0.000673      0.000574      0.001718
      0.92466     -1.47371      9.49163        -0.005161      0.005305     -0.005358
     -0.91796      2.02441      7.20714         0.000673     -0.000574     -0.001718
      3.82012      7.42703      1.81939         0.005161     -0.005305      0.005358
      3.58702      5.73531      8.21556         0.002715     -0.004933      0.009716
      3.50634      3.99417      5.92371        -0.007668      0.002115      0.004455
      2.97362      6.85530      5.70159         0.014416      0.012549      0.006279
      6.02033      1.40909      4.10202        -0.011622      0.007844      0.000228
      5.99613     -0.94288     10.35852         0.002197      0.000296     -0.002065
     -1.25135      6.89619      0.95250        -0.002197     -0.000296      0.002065
      4.92150      6.41153      3.97187        -0.002382     -0.003422      0.005844
     -0.17672     -0.45821      7.33915         0.002382      0.003422     -0.005844
      5.06188      4.84437      0.45009        -0.001763      0.006895     -0.003415
      3.20965      2.10383      8.48528        -0.000333     -0.004215     -0.000373
      1.53513      3.84949      2.82574         0.000333      0.004215      0.000373
     -0.31710      1.10894     10.86092         0.001763     -0.006895      0.003415
     -2.39282      2.82658      8.30874         0.006652      0.011485     -0.018784
     -0.03886      5.03233      8.89387         0.002234      0.016476     -0.005306
      4.78364      0.92099      2.41715        -0.002234     -0.016476      0.005306
      2.39628     -1.29435     10.79916         0.026670     -0.013290      0.016923
      2.34850      7.24767      0.51186        -0.026670      0.013290     -0.016923
     -0.00358      0.48697      1.51856         0.001984     -0.003517     -0.006533
     -0.01232      3.26202      6.04626        -0.006760      0.006545      0.004986
      7.13761      3.12673      3.00227        -0.006652     -0.011485      0.018784
      2.34202      0.53779      4.57956         0.012773      0.005154      0.012505
      4.75710      2.69130      5.26476         0.006760     -0.006545     -0.004986
      4.74836      5.46635      9.79246        -0.001984      0.003517      0.006533
      2.40276      5.41553      6.73145        -0.012773     -0.005154     -0.012505
      4.78921     -0.60347      6.91607         0.000693     -0.002221     -0.003649
     -0.04443      6.55678      4.39495        -0.000693      0.002221      0.003649
     -2.17427      6.17685      6.42148         0.000752      0.004814      0.007115
      6.91905     -0.22354      4.88954        -0.000752     -0.004814     -0.007115
 -----------------------------------------------------------------------------------
    total drift:                                0.000000     -0.000000     -0.000000
